# Inelastic neutron scattering: ZnFeNiI6, polymorph S188

The nominal charges in ZnFeNiI6 are Zn +2, Fe +2, Ni +2 and I -1.

Inelastic neutron scattering of polymorph S188: peaks of a powder's coherent one-phonon spectrum at 20 K, from the learned potential's phonons, averaged over Q from 2 to 10 1/Å
A peak is a bin, 0.37 meV wide, that stands over three combined standard errors above the dip between it and any higher one. The search starts after the first bin that lies wholly above 0.1 THz, and at most the ten highest are listed.
| Energy (meV) | THz | S (fm² per meV and atom) | Standard error of S over ten batches of directions |
| --- | --- | --- | --- |
| 3.9 | 0.94 | 0.2819 | ±0.0202 |
| 7.2 | 1.74 | 0.2670 | ±0.0084 |
| 9.4 | 2.28 | 0.2536 | ±0.0071 |
| 11.3 | 2.73 | 0.1245 | ±0.0039 |
| 13.9 | 3.35 | 0.1029 | ±0.0020 |
| 14.6 | 3.53 | 0.0801 | ±0.0021 |
| 16.8 | 4.07 | 0.7202 | ±0.0123 |
| 19.4 | 4.69 | 0.1572 | ±0.0075 |
| 20.9 | 5.05 | 0.2020 | ±0.0067 |
| 24.6 | 5.95 | 0.0328 | ±0.0018 |

Limits and warnings
The bars cover the sampling alone. Incoherent scattering, absorption, scattering by several phonons and the modes' widths are left out, as is which Q and E an instrument can reach.
In S188 43% of the rms force at 600 K isn't harmonic, so its values at that temperature and above are rough.
No separate long-range electric term is added to the phonons, so the splitting of longitudinal from transverse optical modes is missing at Γ and rough near it.
The potential has no spins, and magnetic scattering is left out.

Wall time and hardware
The phonons, the pair distributions and the neutron spectra together, in the learned potential, for S188 (18 atoms in the cell): 6 s on one H100 and 20 CPU cores, both shared with up to five other calculations.
